# Powder patterns and thermal motion: Ba5Mg4Br18, polymorph S5

DFT here is VASP in r²SCAN+rVV10.

The nominal charges in Ba5Mg4Br18 are Ba +2, Mg +2 and Br -1.

Conventional cell of polymorph S5 at 300 K, from DFT's static cell and the learned potential's expansion by zero-point and thermal motion together
| Space group | a (Å) | b | c | α (°) | β | γ |
| --- | --- | --- | --- | --- | --- | --- |
| P1 | 7.059 | 8.177 | 30.344 | 87.1 | 86.7 | 89.5 |

Its highest X-ray peaks from 2θ = 3.1° to 70°, simulated for a wavelength of 1.5406 Å and lines 0.12° wide, each given by the reflection that adds the most at its top, and how far the learned potential's own cell would shift that
| h k l | d (Å) | 2θ (°) | Peak's height (highest = 100) | Shift in 2θ (°) |
| --- | --- | --- | --- | --- |
| 0 2 6 | 3.254 | 27.38 | 45 | 0.14 |
| 0 2 −6 | 3.098 | 28.80 | 87 | 0.14 |
| −2 1 3 | 3.046 | 29.30 | 38 | 0.09 |
| 2 0 6 | 2.969 | 30.07 | 100 | 0.07 |
| 0 2 −9 | 2.533 | 35.40 | 32 | 0.21 |
| 0 0 12 | 2.521 | 35.58 | 28 | 0.27 |

Mean square displacements in S5 at 300 K, in the learned potential (Å²)
| Mg | Br | Ba |
| --- | --- | --- |
| 0.0202 | 0.0226 | 0.0213 |

Limits and warnings
Texture, absorption, anomalous scattering and diffuse scattering are left out.
In S5 48% of the rms force at 600 K isn't harmonic, so its values at that temperature and above are rough.
No separate long-range electric term is added to the phonons, so the splitting of longitudinal from transverse optical modes is missing at Γ and rough near it.
